# Charges and bonding: Si3Ge3C10Se2S2N20F20, polymorph S4

Calculated with VASP (r²SCAN+rVV10, r²SCAN and HSE06).

The nominal charges in Si3Ge3C10Se2S2N20F20 are Si +4, Ge +4, C +4, Se +4, S +4, N -3 and F -1.

Charges and bonding of Si3Ge3C10Se2S2N20F20 in polymorph S4
Structure: S4 (P1), 60 atoms
Method: Bader basins of the density in r²SCAN with rVV10, by critic2

Bader charges (e) and basin volumes (Å³), as each element's mean (± is the change with lighter settings and to HSE06, and at least 0.01)
Si: +3.29 ± 0.01, nominal charge +4, volume 2.9, sites from +3.26 to +3.30
Ge: +2.16 ± 0.04, nominal charge +4, volume 10.0, sites from +1.79 to +2.38
Se: +0.09 ± 0.01, nominal charge +4, volume 34.2, sites from +0.03 to +0.14
C: +0.27 ± 0.01, nominal charge +4, volume 10.4, sites from -0.42 to +1.91
S: +0.33 ± 0.01, nominal charge +4, volume 29.0, sites from +0.28 to +0.38
N: -0.16 ± 0.01, nominal charge -3, volume 19.0, sites from -1.70 to +0.05
F: -0.77 ± 0.01, nominal charge -1, volume 18.4, sites from -0.84 to -0.64
Nominal charges are assumed with the formula, for every polymorph alike, and need not be this structure's oxidation states
Away from the nuclei: 0.020 electrons per atom

Hirshfeld charges (e), as each element's mean
Si +0.51, Ge +0.59, Se +0.06, C 0.00, S +0.09, N -0.01, F -0.17

Least density on the line between neighbours (e/Å³), as a mean, with their mean distance and the ELF there
N–N: 4.81 at 1.10 Å, ELF 0.87
C–N: 2.62 at 1.26 Å, ELF 0.78
C–C: 2.20 at 1.38 Å, ELF 0.91
C–F: 1.89 at 1.33 Å, ELF 0.64
C–S: 1.52 at 1.70 Å, ELF 0.88
Si–F: 1.14 at 1.56 Å, ELF 0.75
C–Se: 1.11 at 1.89 Å, ELF 0.87
Ge–F: 1.04 at 1.73 Å, ELF 0.34
Only the outer shell of Si counts in this ELF, which raises it beside that element even where a bond is ionic. A high value there doesn't show covalent bonding.

Range of the smooth density's electrostatic energy at the nuclei, among each element's sites (eV; not core levels: no exchange, correlation or one-centre terms)
Si 0.88, Ge 0.57, Se 0.27, C 3.23, S 0.74, N 2.42, F 2.94

Wall time and hardware
Rough PBE steps, only to start the orbitals (for the charges), in VASP at 600 eV, 60 atoms of S4 (P1), 4 k-points, 236 bands: 232 s on 16 CPU cores (AMD EPYC)
r²SCAN+rVV10, self-consistent (for the charges), in VASP at 600 eV, 60 atoms of S4 (P1), 4 k-points, 236 bands: 402 s on 16 CPU cores (AMD EPYC)
r²SCAN+rVV10, ELF of converged orbitals (for the charges), in VASP at 600 eV, 60 atoms of S4 (P1), 4 k-points, 236 bands: 33 s on 16 CPU cores (AMD EPYC)
Rough PBE steps, only to start the orbitals (for the charges' error bars), in VASP at 500 eV, 60 atoms of S4 (P1), 4 k-points, 233 bands: 128 s on 16 CPU cores (AMD EPYC)
r²SCAN, self-consistent (for the charges' error bars), in VASP at 500 eV, 60 atoms of S4 (P1), 4 k-points, 233 bands: 165 s on 16 CPU cores (AMD EPYC)
HSE06, self-consistent from converged r²SCAN orbitals (for the charges' error bars), in VASP at 500 eV, 60 atoms of S4 (P1), 4 k-points, 192 bands: 1571 s on 16 CPU cores (AMD EPYC)
Bader basins in critic2, 60 atoms of S4 (P1), grid 96×120×288: 16.4 s with 16 CPU threads (AMD EPYC)
Hirshfeld charges in critic2, 60 atoms of S4 (P1), grid 96×120×288: 24.3 s with 16 CPU threads (AMD EPYC)
